# Phonons of Ge7F16 in DFT: Np5Ge4F28

Calculated with VASP (r²SCAN+rVV10) and phonopy.

## The displacements

| Run | Atom | Displacement (Å) | Energy above the undisplaced cell (meV) | Restoring force over displacement (eV/Å²) | Electronic steps |
| --- | --- | --- | --- | --- | --- |
| 1 | Ge 1 | 0.0000 −0.0200 0.0000 | 2.27 | 10.291 | 16 |
| 2 | Ge 1 | −0.0185 0.0077 −0.0001 | 1.86 | 10.990 | 14 |
| 3 | Ge 1 | 0.0000 0.0000 −0.0200 | 2.03 | 8.758 | 15 |
| 4 | Ge 3 | 0.0000 −0.0200 0.0000 | 1.84 | 9.424 | 16 |
| 5 | Ge 3 | −0.0185 0.0077 −0.0001 | 2.99 | 12.871 | 15 |
| 6 | Ge 3 | 0.0000 0.0000 −0.0200 | 2.36 | 11.835 | 15 |
| 7 | Ge 5 | 0.0000 −0.0200 0.0000 | 2.47 | 11.670 | 14 |
| 8 | Ge 5 | −0.0185 0.0077 −0.0001 | 4.73 | 21.040 | 22 |
| 9 | Ge 5 | 0.0000 0.0000 −0.0200 | 1.80 | 8.561 | 11 |
| 10 | Ge 7 | 0.0000 −0.0200 0.0000 | 3.11 | 16.682 | 12 |
| 11 | Ge 7 | −0.0185 0.0077 −0.0001 | 1.16 | 6.388 | 16 |
| 12 | Ge 7 | 0.0000 0.0000 −0.0200 | 1.70 | 8.126 | 14 |
| 13 | Ge 9 | 0.0000 −0.0200 0.0000 | 2.33 | 11.721 | 27 |
| 14 | Ge 9 | −0.0185 0.0077 −0.0001 | 2.39 | 10.380 | 5 |
| 15 | Ge 9 | 0.0000 0.0000 −0.0200 | 1.64 | 7.206 | 12 |
| 16 | Ge 11 | 0.0000 −0.0200 0.0000 | 2.89 | 13.731 | 11 |
| 17 | Ge 11 | −0.0185 0.0077 −0.0001 | 1.45 | 7.729 | 19 |
| 18 | Ge 11 | 0.0000 0.0000 −0.0200 | 1.78 | 8.063 | 11 |
| 19 | Ge 13 | 0.0000 −0.0200 0.0000 | 6.94 | 35.145 | 16 |
| 20 | Ge 13 | −0.0185 0.0077 −0.0001 | 7.70 | 35.612 | 11 |
| 21 | Ge 13 | 0.0000 0.0000 −0.0200 | 7.48 | 38.019 | 15 |
| 22 | F 15 | 0.0000 −0.0200 0.0000 | 1.58 | 8.148 | 12 |
| 23 | F 15 | −0.0185 0.0077 −0.0001 | 1.54 | 7.977 | 17 |
| 24 | F 15 | 0.0000 0.0000 −0.0200 | 0.99 | 5.026 | 17 |
| 25 | F 17 | 0.0000 −0.0200 0.0000 | 1.78 | 9.076 | 15 |
| 26 | F 17 | −0.0185 0.0077 −0.0001 | 2.64 | 12.080 | 19 |
| 27 | F 17 | 0.0000 0.0000 −0.0200 | 1.04 | 5.503 | 5 |
| 28 | F 19 | 0.0000 −0.0200 0.0000 | 3.08 | 13.249 | 15 |
| 29 | F 19 | −0.0185 0.0077 −0.0001 | 2.75 | 14.467 | 16 |
| 30 | F 19 | 0.0000 0.0000 −0.0200 | 1.07 | 5.200 | 5 |
| 31 | F 21 | 0.0000 −0.0200 0.0000 | 1.38 | 5.416 | 5 |
| 32 | F 21 | −0.0185 0.0077 −0.0001 | 0.72 | 4.362 | 16 |
| 33 | F 21 | 0.0000 0.0000 −0.0200 | 2.81 | 13.243 | 22 |
| 34 | F 23 | 0.0000 −0.0200 0.0000 | 1.28 | 6.458 | 15 |
| 35 | F 23 | −0.0185 0.0077 −0.0001 | 1.08 | 4.444 | 16 |
| 36 | F 23 | 0.0000 0.0000 −0.0200 | 3.68 | 17.383 | 12 |
| 37 | F 25 | 0.0000 −0.0200 0.0000 | 1.83 | 8.094 | 5 |
| 38 | F 25 | −0.0185 0.0077 −0.0001 | 2.08 | 8.774 | 11 |
| 39 | F 25 | 0.0000 0.0000 −0.0200 | 1.12 | 4.756 | 15 |
| 40 | F 27 | 0.0000 −0.0200 0.0000 | 0.91 | 3.481 | 17 |
| 41 | F 27 | −0.0185 0.0077 −0.0001 | 1.38 | 6.297 | 15 |
| 42 | F 27 | 0.0000 0.0000 −0.0200 | 1.22 | 6.543 | 18 |
| 43 | F 29 | 0.0000 −0.0200 0.0000 | 1.33 | 5.881 | 16 |
| 44 | F 29 | −0.0185 0.0077 −0.0001 | 1.27 | 6.461 | 19 |
| 45 | F 29 | 0.0000 0.0000 −0.0200 | 1.35 | 6.466 | 17 |
| 46 | F 31 | 0.0000 −0.0200 0.0000 | 1.89 | 8.878 | 13 |
| 47 | F 31 | −0.0185 0.0077 −0.0001 | 1.18 | 4.685 | 14 |
| 48 | F 31 | 0.0000 0.0000 −0.0200 | 0.89 | 3.651 | 11 |
| 49 | F 33 | 0.0000 −0.0200 0.0000 | 2.04 | 9.946 | 12 |
| 50 | F 33 | −0.0185 0.0077 −0.0001 | 2.34 | 10.842 | 15 |
| 51 | F 33 | 0.0000 0.0000 −0.0200 | 0.88 | 4.663 | 19 |
| 52 | F 35 | 0.0000 −0.0200 0.0000 | 0.99 | 3.933 | 16 |
| 53 | F 35 | −0.0185 0.0077 −0.0001 | 1.53 | 6.286 | 5 |
| 54 | F 35 | 0.0000 0.0000 −0.0200 | 1.40 | 5.971 | 24 |
| 55 | F 37 | 0.0000 −0.0200 0.0000 | 1.79 | 7.864 | 16 |
| 56 | F 37 | −0.0185 0.0077 −0.0001 | 2.04 | 9.310 | 15 |
| 57 | F 37 | 0.0000 0.0000 −0.0200 | 1.55 | 7.018 | 11 |
| 58 | F 39 | 0.0000 −0.0200 0.0000 | 1.32 | 4.801 | 13 |
| 59 | F 39 | −0.0185 0.0077 −0.0001 | 1.04 | 5.479 | 14 |
| 60 | F 39 | 0.0000 0.0000 −0.0200 | 1.11 | 6.262 | 5 |
| 61 | F 41 | 0.0000 −0.0200 0.0000 | 1.47 | 7.405 | 16 |
| 62 | F 41 | −0.0185 0.0077 −0.0001 | 1.01 | 3.636 | 12 |
| 63 | F 41 | 0.0000 0.0000 −0.0200 | 0.84 | 3.789 | 16 |
| 64 | F 43 | 0.0000 −0.0200 0.0000 | 1.40 | 7.432 | 14 |
| 65 | F 43 | −0.0185 0.0077 −0.0001 | 0.95 | 3.689 | 28 |
| 66 | F 43 | 0.0000 0.0000 −0.0200 | 1.16 | 5.483 | 16 |
| 67 | F 45 | 0.0000 −0.0200 0.0000 | 1.70 | 8.222 | 11 |
| 68 | F 45 | −0.0185 0.0077 −0.0001 | 0.92 | 3.957 | 12 |
| 69 | F 45 | 0.0000 0.0000 −0.0200 | 0.46 | 3.292 | 17 |
| 70 | Ge 1 | 0.0000 0.0200 0.0000 | 2.09 | 9.763 | 5 |
| 71 | Ge 1 | 0.0185 −0.0077 0.0001 | 2.38 | 8.761 | 22 |
| 72 | Ge 1 | −0.0000 0.0000 0.0200 | 1.87 | 9.320 | 16 |
| 73 | Ge 3 | 0.0000 0.0200 0.0000 | 2.27 | 10.199 | 13 |
| 74 | Ge 3 | 0.0185 −0.0077 0.0001 | 3.09 | 16.037 | 15 |
| 75 | Ge 3 | −0.0000 0.0000 0.0200 | 2.65 | 11.868 | 15 |
| 76 | Ge 5 | 0.0000 0.0200 0.0000 | 2.42 | 11.904 | 15 |
| 77 | Ge 5 | 0.0185 −0.0077 0.0001 | 3.72 | 20.415 | 15 |
| 78 | Ge 5 | −0.0000 0.0000 0.0200 | 1.63 | 7.709 | 16 |
| 79 | Ge 7 | 0.0000 0.0200 0.0000 | 3.27 | 14.675 | 15 |
| 80 | Ge 7 | 0.0185 −0.0077 0.0001 | 1.83 | 8.421 | 12 |
| 81 | Ge 7 | −0.0000 0.0000 0.0200 | 1.78 | 8.297 | 14 |
| 82 | Ge 9 | 0.0000 0.0200 0.0000 | 2.48 | 11.407 | 13 |
| 83 | Ge 9 | 0.0185 −0.0077 0.0001 | 1.93 | 9.762 | 12 |
| 84 | Ge 9 | −0.0000 0.0000 0.0200 | 1.55 | 8.139 | 32 |
| 85 | Ge 11 | 0.0000 0.0200 0.0000 | 2.64 | 13.860 | 15 |
| 86 | Ge 11 | 0.0185 −0.0077 0.0001 | 1.82 | 7.574 | 14 |
| 87 | Ge 11 | −0.0000 0.0000 0.0200 | 1.49 | 7.227 | 14 |
| 88 | Ge 13 | 0.0000 0.0200 0.0000 | 7.58 | 35.986 | 11 |
| 89 | Ge 13 | 0.0185 −0.0077 0.0001 | 7.50 | 37.830 | 11 |
| 90 | Ge 13 | −0.0000 0.0000 0.0200 | 7.20 | 34.214 | 20 |
| 91 | F 15 | 0.0000 0.0200 0.0000 | 1.91 | 8.473 | 11 |
| 92 | F 15 | 0.0185 −0.0077 0.0001 | 1.92 | 8.274 | 19 |
| 93 | F 15 | −0.0000 0.0000 0.0200 | 1.27 | 5.048 | 16 |
| 94 | F 17 | 0.0000 0.0200 0.0000 | 2.22 | 9.831 | 11 |
| 95 | F 17 | 0.0185 −0.0077 0.0001 | 2.08 | 10.935 | 13 |
| 96 | F 17 | −0.0000 0.0000 0.0200 | 1.42 | 5.492 | 14 |
| 97 | F 19 | 0.0000 0.0200 0.0000 | 2.21 | 12.341 | 15 |
| 98 | F 19 | 0.0185 −0.0077 0.0001 | 3.53 | 15.942 | 19 |
| 99 | F 19 | −0.0000 0.0000 0.0200 | 1.23 | 4.966 | 5 |
| 100 | F 21 | 0.0000 0.0200 0.0000 | 0.94 | 5.292 | 12 |
| 101 | F 21 | 0.0185 −0.0077 0.0001 | 1.26 | 4.349 | 20 |
| 102 | F 21 | −0.0000 0.0000 0.0200 | 2.96 | 15.081 | 12 |
| 103 | F 23 | 0.0000 0.0200 0.0000 | 1.54 | 6.569 | 24 |
| 104 | F 23 | 0.0185 −0.0077 0.0001 | 0.98 | 4.470 | 16 |
| 105 | F 23 | −0.0000 0.0000 0.0200 | 3.08 | 15.490 | 14 |
| 106 | F 25 | 0.0000 0.0200 0.0000 | 1.56 | 7.791 | 14 |
| 107 | F 25 | 0.0185 −0.0077 0.0001 | 1.53 | 8.290 | 15 |
| 108 | F 25 | −0.0000 0.0000 0.0200 | 1.04 | 4.886 | 11 |
| 109 | F 27 | 0.0000 0.0200 0.0000 | 0.73 | 3.630 | 15 |
| 110 | F 27 | 0.0185 −0.0077 0.0001 | 1.41 | 6.527 | 5 |
| 111 | F 27 | −0.0000 0.0000 0.0200 | 1.60 | 6.738 | 12 |
| 112 | F 29 | 0.0000 0.0200 0.0000 | 1.30 | 6.136 | 16 |
| 113 | F 29 | 0.0185 −0.0077 0.0001 | 1.44 | 6.114 | 11 |
| 114 | F 29 | −0.0000 0.0000 0.0200 | 1.47 | 6.185 | 16 |
| 115 | F 31 | 0.0000 0.0200 0.0000 | 1.75 | 8.565 | 11 |
| 116 | F 31 | 0.0185 −0.0077 0.0001 | 0.92 | 4.631 | 16 |
| 117 | F 31 | −0.0000 0.0000 0.0200 | 0.71 | 3.571 | 13 |
| 118 | F 33 | 0.0000 0.0200 0.0000 | 1.94 | 9.461 | 12 |
| 119 | F 33 | 0.0185 −0.0077 0.0001 | 2.43 | 11.838 | 18 |
| 120 | F 33 | −0.0000 0.0000 0.0200 | 1.21 | 4.897 | 14 |
| 121 | F 35 | 0.0000 0.0200 0.0000 | 0.85 | 3.992 | 15 |
| 122 | F 35 | 0.0185 −0.0077 0.0001 | 1.07 | 5.771 | 18 |
| 123 | F 35 | −0.0000 0.0000 0.0200 | 1.19 | 6.035 | 25 |
| 124 | F 37 | 0.0000 0.0200 0.0000 | 1.66 | 8.180 | 12 |
| 125 | F 37 | 0.0185 −0.0077 0.0001 | 1.73 | 8.636 | 11 |
| 126 | F 37 | −0.0000 0.0000 0.0200 | 1.35 | 6.747 | 11 |
| 127 | F 39 | 0.0000 0.0200 0.0000 | 0.85 | 4.967 | 15 |
| 128 | F 39 | 0.0185 −0.0077 0.0001 | 1.37 | 5.492 | 14 |
| 129 | F 39 | −0.0000 0.0000 0.0200 | 1.47 | 5.822 | 25 |
| 130 | F 41 | 0.0000 0.0200 0.0000 | 1.82 | 8.048 | 16 |
| 131 | F 41 | 0.0185 −0.0077 0.0001 | 0.66 | 3.617 | 17 |
| 132 | F 41 | −0.0000 0.0000 0.0200 | 0.87 | 3.964 | 18 |
| 133 | F 43 | 0.0000 0.0200 0.0000 | 1.92 | 7.895 | 16 |
| 134 | F 43 | 0.0185 −0.0077 0.0001 | 0.65 | 3.642 | 12 |
| 135 | F 43 | −0.0000 0.0000 0.0200 | 1.32 | 5.509 | 17 |
| 136 | F 45 | 0.0000 0.0200 0.0000 | 1.85 | 8.599 | 19 |
| 137 | F 45 | 0.0185 −0.0077 0.0001 | 0.82 | 3.904 | 5 |
| 138 | F 45 | −0.0000 0.0000 0.0200 | 1.09 | 3.385 | 15 |

## The run that the report quotes

```
DAV:   9    -0.383935583051E+03   -0.93367E-04   -0.13686E-03  6528   0.243E-01    0.117E-01
DAV:  10    -0.383935610091E+03   -0.27040E-04   -0.34237E-04  6080   0.101E-01    0.118E-01
DAV:  11    -0.383935608346E+03    0.17456E-05   -0.12465E-05  3440   0.245E-02    0.114E-01
DAV:  12    -0.383935591406E+03    0.16940E-04   -0.60186E-06  3584   0.758E-02    0.542E-02
DAV:  13    -0.383935588154E+03    0.32514E-05   -0.75727E-06  3376   0.672E-02    0.305E-02
DAV:  14    -0.383935586665E+03    0.14891E-05   -0.32189E-06  2608   0.319E-02    0.237E-02
DAV:  15    -0.383935587261E+03   -0.59626E-06   -0.18693E-06  2344   0.153E-02
   1 F= -.38393559E+03 E0= -.38393559E+03  d E =-.730903E-19
```

```
  FREE ENERGIE OF THE ION-ELECTRON SYSTEM (eV)
  ---------------------------------------------------
  free  energy   TOTEN  =      -383.93558726 eV

  energy  without entropy=     -383.93558726  energy(sigma->0) =     -383.93558726
 POSITION                                       TOTAL-FORCE (eV/Angst)
 -----------------------------------------------------------------------------------
     -1.42170      0.32667     -7.97852        -0.065914     -0.041612     -0.067440
     -1.43420     -0.32667     -2.95431        -0.008152      0.002368      0.001690
     -7.77973     -3.75753     -8.14415         0.031491     -0.038790     -0.053981
     -7.79223     -3.66094     -3.11994        -0.000990     -0.001609      0.008433
     -1.02459     -4.76818     -6.93172         0.038624     -0.048256     -0.074022
     -1.03709     -2.65029     -1.90751        -0.004459     -0.011128      0.001548
     -8.85991     -1.67392     -9.21981        -0.024601      0.073479     -0.175767
     -8.87241      1.67393     -4.19560        -0.012028     -0.007803      0.012658
     -8.86877     -3.16527     -5.91617         0.000122      0.084573     -0.215762
     -8.88127      3.16527     -0.89196        -0.002341      0.010474      0.020346
     -7.40779     -1.45306     -7.13644        -0.028330     -0.023809     -0.054030
     -7.42029      1.45306     -2.11223         0.010421     -0.006054      0.006663
     -4.00201     -0.07530     -6.56053        -0.009144      0.009225     -0.019768
     -4.01451      0.07530     -1.53632         0.010625     -0.005798      0.002284
     -2.77020     -4.77433     -2.62388        -0.017574      0.000103      0.007250
     -2.75770     -2.64415     -7.64810        -0.000106      0.005033     -0.015022
     -2.66121     -6.15083     -4.84223        -0.000217      0.001367      0.005902
     -2.64871     -1.26765     -9.86644         0.005852      0.001559      0.001976
     -2.49360     -3.53711     -4.87805        -0.006128      0.003657     -0.008849
     -2.48109     -3.88137     -9.90226         0.003115     -0.006271     -0.004072
     -5.10207     -3.67529     -3.54393         0.025040     -0.004369      0.021916
     -5.08956     -3.74318     -8.56814        -0.000347     -0.000356     -0.003695
     -6.74856      0.16443     -4.99078         0.009754      0.001854      0.009182
     -6.73606     -0.16443    -10.01499        -0.004830     -0.005384      0.003527
     -4.05902     -0.86418     -4.07769        -0.015434      0.012307      0.002050
     -4.04652      0.86418     -9.10191         0.001664     -0.005571     -0.014273
     -6.13579     -1.00730     -2.51635        -0.011263     -0.014336      0.015443
     -6.12329      1.00730     -7.54056         0.009912      0.007506     -0.008404
     -4.84070     -4.60594     -1.11161        -0.008336     -0.018439      0.005337
     -4.82820     -2.81253     -6.13582         0.004677      0.010704     -0.010535
     -6.56650      2.71055     -5.44504         0.007086     -0.007030     -0.012798
     -6.57900     -2.71056     -0.42082        -0.004629      0.009429     -0.009780
     -2.61911      0.64294     -0.33357        -0.038544      0.002360     -0.004329
     -2.60661     -0.64294     -5.35779        -0.005924      0.015238     -0.001187
     -7.73720      1.24608     -6.06431        -0.011297     -0.005145     -0.003878
     -7.74970     -1.24608     -1.04009         0.053223      0.032479     -0.064386
     -1.44240     -4.80128     -4.11433         0.043322     -0.009907     -0.020149
     -1.42989     -2.61719     -9.13855         0.010284      0.001032      0.005837
     -3.87440     -3.27291     -1.99683        -0.018280     -0.007209     -0.016124
     -3.86190     -4.14556     -7.02104        -0.000463     -0.003262      0.022379
     -6.48649     -2.89716     -4.67792        -0.029343      0.007322     -0.020692
     -6.47399     -4.52131     -9.70214         0.021672     -0.008253     -0.001767
     -5.20126      0.51501     -3.12191        -0.011922      0.017239     -0.014848
     -5.18876     -0.51501     -8.14613         0.001067     -0.017030      0.028315
      0.00814     -6.11210     -7.53694         0.041091     -0.017114      0.753567
     -0.00441     -1.30637     -2.49273         0.011555      0.005231     -0.040747
 -----------------------------------------------------------------------------------
    total drift:                                0.078466      0.003821     -0.041069
```

## Frequencies at the wave vectors that the supercell holds, in THz

Further known sources of error: the phonons' missing dipole–dipole term.
